# More states and competing phases in DFT: LiLaYGe3Se9Cl

DFT here is VASP in r²SCAN+rVV10.

GeSe, as DFT relaxed it:
C2/m; a 6.497, b 3.751, c 8.127, α 90.0, β 105.4, γ 90.0
Ge 4i 0.707 0.000 0.122
Se 4i 0.903 0.000 0.708
Ge has 3 Se at 2.54–2.55 Å.

The relaxation of GeSe on the coarser k-mesh, printed by the script:
step  energy/eV  volume/Å³  force/(eV/Å)  pressure/GPa  cycles
   1   -56.1682    103.639         0.122        -0.694      10
   2   -56.1767    101.577        0.1368        -0.358      10
   3  -56.20293     97.681        0.1163         0.137      12
   4  -56.21449     94.072        0.0354         0.486      11
   5  -56.21689     95.076        0.0028         0.223       9
   6  -56.21609     96.263         0.016        -0.195      15
   7  -56.21697     95.487        0.0018        -0.029      10

VASP's OSZICAR for GeSe, on the final 7×7×3 k-mesh:
       N       E                     dE             d eps       ncg     rms          rms(c)
DAV:   1    -0.561982510070E+02   -0.56198E+02   -0.86532E-01  7356   0.108E+01    0.852E-01
DAV:   2    -0.561815168156E+02    0.16734E-01   -0.99075E-02  8112   0.358E+00    0.607E-01
DAV:   3    -0.561825879456E+02   -0.10711E-02   -0.12554E-02  8332   0.143E+00    0.355E-01
DAV:   4    -0.561827871327E+02   -0.19919E-03   -0.10269E-03  7976   0.318E-01    0.606E-02
DAV:   5    -0.561827555855E+02    0.31547E-04   -0.91364E-05  8208   0.141E-01    0.121E-02
DAV:   6    -0.561827552718E+02    0.31364E-06   -0.13171E-05  8464   0.351E-02    0.621E-03
DAV:   7    -0.561827528600E+02    0.24118E-05   -0.30539E-06  5636   0.171E-02    0.228E-03
DAV:   8    -0.561827545753E+02   -0.17153E-05   -0.26801E-07  3528   0.615E-03    0.168E-03
DAV:   9    -0.561827538020E+02    0.77330E-06   -0.12272E-07  3516   0.621E-03
   1 F= -.56182754E+02 E0= -.56182753E+02  d E =-.231153E-05

LaGeSe3, as DFT relaxed it:
P21/c; a 6.914, b 7.942, c 11.569, α 90.0, β 124.3, γ 90.0
La 4e 0.710 0.376 0.751
Ge 4e 0.352 0.399 0.930
Se 4e 0.585 0.322 0.436
Se 4e 0.078 0.975 0.216
Se 4e 0.203 0.193 0.559
La has 8 Se at 3.03–3.31 Å; Ge has 3 Se at 2.33–2.36 Å.

The relaxation of LaGeSe3 on the coarser k-mesh, printed by the script:
step   energy/eV  volume/Å³  force/(eV/Å)  pressure/GPa  cycles
   1  -367.40387    537.761        0.2072         0.391      22
   2  -367.34529    548.585        0.2094        -0.044      20
   3  -367.40603     523.41        0.0458         0.714      36
   4  -367.40488      523.1         0.011         0.899      18
   5  -367.41411    525.261        0.0574         0.697      17
   6  -367.41313     524.79        0.0102         0.829      15
   7  -367.42628    529.209        0.0167         0.464      20
   8  -367.41849    526.154        0.0083         0.516      20
   9  -367.41513    525.267        0.0051         0.582      31
  10  -367.41404    525.003        0.0023         0.723      23

VASP's OSZICAR for LaGeSe3, on the final 4×3×3 k-mesh:
       N       E                     dE             d eps       ncg     rms          rms(c)
DAV:   1    -0.368500137072E+03   -0.36850E+03   -0.19508E+01  6080   0.410E+01    0.859E+00
DAV:   2    -0.367604197812E+03    0.89594E+00   -0.34878E+00  6224   0.203E+01    0.483E+00
DAV:   3    -0.367414632793E+03    0.18957E+00   -0.10431E+00  6272   0.931E+00    0.507E+00
DAV:   4    -0.367419785971E+03   -0.51532E-02   -0.24783E-01  6272   0.539E+00    0.118E+00
DAV:   5    -0.367407299795E+03    0.12486E-01   -0.37890E-01  6272   0.537E+00    0.607E-01
DAV:   6    -0.367410338115E+03   -0.30383E-02   -0.73661E-02  6184   0.371E+00    0.116E+00
DAV:   7    -0.367411417362E+03   -0.10792E-02   -0.14175E-02  6272   0.168E+00    0.688E-01
DAV:   8    -0.367412483877E+03   -0.10665E-02   -0.82197E-03  6216   0.122E+00    0.422E-01
DAV:   9    -0.367411527100E+03    0.95678E-03   -0.90377E-03  6272   0.134E+00    0.136E-01
DAV:  10    -0.367411593117E+03   -0.66017E-04   -0.22074E-03  6272   0.708E-01    0.538E-02
DAV:  11    -0.367411635392E+03   -0.42275E-04   -0.63595E-04  6056   0.359E-01    0.742E-02
DAV:  12    -0.367411686327E+03   -0.50935E-04   -0.25692E-04  4608   0.201E-01    0.990E-02
DAV:  13    -0.367411683023E+03    0.33035E-05   -0.15687E-04  3984   0.173E-01    0.117E-01
DAV:  14    -0.367411670416E+03    0.12607E-04   -0.90869E-05  3968   0.112E-01    0.851E-02
DAV:  15    -0.367411667428E+03    0.29877E-05   -0.68272E-05  4632   0.959E-02    0.732E-02
DAV:  16    -0.367411665796E+03    0.16321E-05   -0.14159E-05  3392   0.615E-02
   1 F= -.36741167E+03 E0= -.36741167E+03  d E =-.554517E-24

Y2Se3, as DFT relaxed it:
Pnma; a 11.094, b 4.016, c 10.951, α 90.0, β 90.0, γ 90.0
Y 4c 0.807 0.250 0.997
Y 4c 0.487 0.250 0.187
Se 4c 0.726 0.250 0.304
Se 4c 0.381 0.250 0.944
Se 4c 0.046 0.250 0.874
Y has 7 or 8 Se at 2.87–3.48 Å.

The relaxation of Y2Se3 on the coarser k-mesh, printed by the script:
step   energy/eV  volume/Å³  force/(eV/Å)  pressure/GPa  cycles
   1  -374.28335    493.066         0.058         -0.72      10
   2  -374.28537    483.267        0.0547          0.72      10
   3  -374.29932    487.902        0.0086         0.013      12

VASP's OSZICAR for Y2Se3, on the final 6×2×2 k-mesh:
       N       E                     dE             d eps       ncg     rms          rms(c)
DAV:   1    -0.374463615748E+03   -0.37446E+03   -0.56407E+00  3736   0.764E+00    0.202E+00
DAV:   2    -0.374329431384E+03    0.13418E+00   -0.43791E-01  4488   0.163E+00    0.126E+00
DAV:   3    -0.374321600805E+03    0.78306E-02   -0.76254E-02  4480   0.615E-01    0.171E+00
DAV:   4    -0.374323118336E+03   -0.15175E-02   -0.25412E-03  4920   0.122E-01    0.138E+00
DAV:   5    -0.374322895322E+03    0.22301E-03   -0.18705E-02  4464   0.387E-01    0.686E-01
DAV:   6    -0.374322733888E+03    0.16143E-03   -0.12302E-03  4280   0.952E-02    0.195E-01
DAV:   7    -0.374322733037E+03    0.85091E-06   -0.10940E-04  4528   0.245E-02    0.125E-01
DAV:   8    -0.374322736969E+03   -0.39325E-05   -0.22923E-05  3568   0.125E-02
   1 F= -.37432274E+03 E0= -.37432274E+03  d E =-.124270E-12

Y6Ge3Se14, as DFT relaxed it:
P3; a 10.247, b 10.247, c 6.126, α 90.0, β 90.0, γ 120.0
Y 3d 0.194 0.887 0.254
Y 3d 0.474 0.446 0.762
Ge 1a 0.000 0.000 0.833
Ge 1c 0.667 0.333 0.341
Ge 1b 0.333 0.667 0.469
Se 1a 0.000 0.000 0.452
Se 1c 0.667 0.333 0.959
Se 3d 0.908 0.760 0.998
Se 3d 0.759 0.573 0.504
Se 3d 0.229 0.820 0.703
Se 3d 0.438 0.509 0.208
Y has 7 Se at 2.86–3.18 Å; Ge has 4 or 6 Se at 2.34–2.83 Å.

The relaxation of Y6Ge3Se14 on the coarser k-mesh, printed by the script:
step   energy/eV  volume/Å³  force/(eV/Å)  pressure/GPa  cycles
   1  -393.74457    561.442        0.1096        -0.677      10
   2  -393.73238    550.274         0.128         0.501      11
   3    -393.785    555.789        0.0513         0.267      12
   4  -393.78807    556.995        0.0093         0.091      12

VASP's OSZICAR for Y6Ge3Se14, on the final 4×3×3 k-mesh:
       N       E                     dE             d eps       ncg     rms          rms(c)
DAV:   1    -0.394001676479E+03   -0.39400E+03   -0.61222E+00  3528   0.965E+00    0.216E+00
DAV:   2    -0.393898438414E+03    0.10324E+00   -0.60533E-01  4712   0.405E+00    0.138E+00
DAV:   3    -0.393850084513E+03    0.48354E-01   -0.25422E-01  3592   0.144E+00    0.143E+00
DAV:   4    -0.393852796941E+03   -0.27124E-02   -0.26529E-02  4336   0.569E-01    0.140E+00
DAV:   5    -0.393853039394E+03   -0.24245E-03   -0.21310E-03  4552   0.171E-01    0.864E-01
DAV:   6    -0.393853137868E+03   -0.98474E-04   -0.13704E-03  4032   0.140E-01    0.322E-01
DAV:   7    -0.393853091913E+03    0.45955E-04   -0.36143E-04  4080   0.644E-02    0.258E-01
DAV:   8    -0.393853075053E+03    0.16860E-04   -0.11570E-04  4080   0.396E-02    0.445E-02
DAV:   9    -0.393853062654E+03    0.12399E-04   -0.13728E-05  2320   0.174E-02    0.180E-02
DAV:  10    -0.393853062653E+03    0.16626E-08   -0.51872E-06  2024   0.215E-02
   1 F= -.39385306E+03 E0= -.39385306E+03  d E =-.441462E-26

LaYSe3, as DFT relaxed it:
Pnma; a 7.790, b 4.201, c 16.046, α 90.0, β 90.0, γ 90.0
La 4c 0.361 0.750 0.300
Y 4c 0.772 0.250 0.457
Se 4c 0.874 0.250 0.060
Se 4c 0.347 0.750 0.715
Se 4c 0.990 0.750 0.395
La has 8 Se at 2.98–3.28 Å; Y has 7 Se at 2.88–3.11 Å.

The relaxation of LaYSe3 on the coarser k-mesh, printed by the script:
step   energy/eV  volume/Å³  force/(eV/Å)  pressure/GPa  cycles
   1  -412.88932     532.51        0.1087        -0.873      15
   2  -412.90763    521.929        0.1033         0.481      26
   3  -412.92129    525.145         0.018         0.005      24

VASP's OSZICAR for LaYSe3, on the final 6×3×2 k-mesh:
       N       E                     dE             d eps       ncg     rms          rms(c)
DAV:   1    -0.413227559521E+03   -0.41323E+03   -0.96907E+00  6500   0.199E+01    0.388E+00
DAV:   2    -0.412962846372E+03    0.26471E+00   -0.11383E+00  6864   0.145E+01    0.434E+00
DAV:   3    -0.412945387640E+03    0.17459E-01   -0.25639E-01  6800   0.340E+00    0.218E+00
DAV:   4    -0.412929157605E+03    0.16230E-01   -0.95574E-02  6912   0.273E+00    0.151E+00
DAV:   5    -0.412930039041E+03   -0.88144E-03   -0.29946E-02  6912   0.158E+00    0.474E-01
DAV:   6    -0.412930165893E+03   -0.12685E-03   -0.20950E-02  6912   0.117E+00    0.292E-01
DAV:   7    -0.412930425107E+03   -0.25921E-03   -0.45628E-03  6768   0.756E-01    0.893E-02
DAV:   8    -0.412930533420E+03   -0.10831E-03   -0.11478E-03  6864   0.275E-01    0.903E-02
DAV:   9    -0.412930573736E+03   -0.40315E-04   -0.40752E-04  6312   0.165E-01    0.917E-02
DAV:  10    -0.412930560889E+03    0.12847E-04   -0.17739E-04  4752   0.103E-01    0.563E-02
DAV:  11    -0.412930559670E+03    0.12182E-05   -0.36136E-04  6768   0.108E-01    0.992E-02
DAV:  12    -0.412930562344E+03   -0.26740E-05   -0.69246E-05  4848   0.912E-02    0.391E-02
DAV:  13    -0.412930563848E+03   -0.15037E-05   -0.16511E-05  3264   0.465E-02
   1 F= -.41293056E+03 E0= -.41293056E+03  d E =-.156802E-15
